# A search for the whole electrode reaction for S1: Ta4Se3O19

Its self-consistent runs, the preliminary ones and those for corrections included. Energies and band edges depend on the cutoff and k-points, and different programs and functionals share no zero
| Program | Functional | Cutoff (eV) | Cell | Å³/atom | k-points | Energy (eV) | Pressure (GPa) | Largest force (eV/Å) |
| --- | --- | --- | --- | --- | --- | --- | --- | --- |
| VASP | r2scan+rvv10 (spin) | 500 | O8 | 12.975 | 12 | −45.84282 |  | 0.6843 |
| VASP | r2scan+rvv10 (spin) | 600 | O8 | 16.454 | 12 | −46.56325 | 0.070 | 0.0352 |
| VASP | r2scan+rvv10 (spin) | 600 | O8 | 16.393 | 9 | −46.56359 | 0.007 | 0.0042 |
| VASP | r2scan+rvv10 | 500 | O8 | 16.393 | 9 | −40.87265 |  | 0.2181 |
| VASP | r2scan+rvv10 (spin) | 500 | O8 | 16.393 | 9 | −46.54343 |  | 0.1065 |
| VASP | r2scan+rvv10 (spin) | 500 | O8 | 16.393 | 9 | −46.54144 |  | 0.0978 |
| VASP | r2scan+rvv10 (spin) | 500 | O16 | 16.393 | 9 | −93.06972 |  | 0.0945 |
| VASP | r2scan+rvv10 (spin) | 500 | O16 | 16.393 | 10 | −93.08538 |  | 0.0902 |
| VASP | r2scan+rvv10 (spin) | 600 | O8 | 16.393 | 26 | −46.56325 | −0.108 | 0.0045 |
| VASP | r2scan+rvv10 (spin) | 500 | O8 | 12.975 | 24 | −45.84319 |  | 0.6848 |
| VASP | r2scan+rvv10 (spin) | 500 | O8 | 12.975 | 24 | −46.15198 |  | 0.6853 |
| VASP | r2scan+rvv10 (spin) | 500 | O16 | 12.975 | 22 | −92.15458 |  | 0.7489 |
| VASP | r2scan+rvv10 (spin) | 500 | Ta4O10 | 11.979 | 13 | −304.36861 |  | 0.1616 |
| VASP | r2scan+rvv10 | 600 | Ta4O10 | 11.812 | 12 | −304.39699 | 0.010 | 0.0257 |
| VASP | r2scan+rvv10 | 600 | Ta4O10 | 11.812 | 37 | −304.39515 | 0.002 | 0.0280 |
| VASP | r2scan+rvv10 (spin) | 500 | Ta8Se8O36 | 14.596 | 5 | −834.00848 |  | 0.1244 |
| VASP | r2scan+rvv10 | 600 | Ta8Se8O36 | 14.238 | 4 | −834.15866 | 0.045 | 0.0191 |
| VASP | r2scan+rvv10 | 600 | Ta8Se8O36 | 14.238 | 14 | −834.16024 | 0.007 | 0.0189 |
| VASP | r2scan+rvv10 (spin) | 500 | Li2O1 | 7.961 | 16 | −19.90133 |  | 0.0000 |
| VASP | r2scan+rvv10 | 600 | Li2O1 | 7.968 | 10 | −19.90801 | 0.002 | 0.0000 |
| VASP | r2scan+rvv10 | 600 | Li2O1 | 7.968 | 35 | −19.90823 | 0.003 | 0.0000 |
| VASP | r2scan+rvv10 (spin) | 500 | Li2Se1 | 17.959 | 10 | −26.54861 |  | 0.0000 |
| VASP | r2scan+rvv10 | 600 | Li2Se1 | 17.710 | 8 | −26.54874 | −0.004 | 0.0000 |
| VASP | r2scan+rvv10 | 600 | Li2Se1 | 17.710 | 20 | −26.55889 | −0.231 | 0.0000 |
| VASP | r2scan+rvv10 (spin) | 500 | Li32Ta8O36 | 9.523 | 7 | −944.36936 |  | 0.2638 |
| VASP | r2scan+rvv10 | 600 | Li32Ta8O36 | 9.390 | 4 | −944.58977 | 0.039 | 0.0375 |
| VASP | r2scan+rvv10 | 600 | Li32Ta8O36 | 9.390 | 16 | −944.59364 | 0.050 | 0.0375 |
